# Thermal expansion and heat capacity: Na2Li2TiSiF12, polymorph S35

The nominal charges in Na2Li2TiSiF12 are Na +1, Li +1, Ti +4, Si +4 and F -1.

Thermal expansion and heat capacity of polymorph S35, from harmonic phonons in the learned potential
| At 300 K | Value | Error bar | The bar covers |
| --- | --- | --- | --- |
| Volume expansion, first order (10⁻⁶/K) | 77.4 | ±21.6 | supercell, mesh and strain; the two theories |
| Volume expansion, quasi-harmonic over volume (10⁻⁶/K) | 99.0 | ±21.7 | the two theories; the fit's range |
| Grüneisen parameter, αBV/Cv | 1.07 | ±0.30 | supercell, mesh and strain; the two theories |
| Cp (J/(K mol of atoms)) | 20.13 | ±0.30 | supercell, mesh and strain; the expansion's bar |
| Vibrational entropy (J/(K mol of atoms)) | 21.26 | ±0.02 | supercell, mesh and strain |
| Static bulk modulus (GPa) | 38.9 | ±0.1 | supercell, mesh and strain |
| Bulk modulus, quasi-harmonic over volume (GPa) | 31.8 | ±0.2 | the fit's range |
| Cp (J/(g K)) | 0.996 | ±0.015 | supercell, mesh and strain; the expansion's bar |
| Debye temperature of the hot limit, from the mean square frequency (K) | 727 | not calculated | nothing |

Linear expansion of S35 at 300 K, to first order (10⁻⁶/K)
| Run | Along a | Along b | Along c | Least principal value | Middle | Greatest |
| --- | --- | --- | --- | --- | --- | --- |
| Main | 26.9 | 26.9 | 23.5 | 23.5 | 26.9 | 26.9 |
| Repeated with other settings | 26.9 | 26.9 | 24.2 | 24.2 | 26.9 | 26.9 |

Against temperature
| T (K) | Volume expansion, first order (10⁻⁶/K) | Volume expansion, quasi-harmonic over volume (10⁻⁶/K) | Cp, first order (J/(g K)) | Bulk modulus, quasi-harmonic over volume (GPa) |
| --- | --- | --- | --- | --- |
| 100 | 41.1 | 48.6 | 0.431 | 36.0 |
| 200 | 67.3 | 81.3 | 0.798 | 34.0 |
| 300 | 77.4 | 99.0 | 0.996 | 31.8 |
| 400 | 82.0 | 113.0 | 1.106 | 29.5 |
| 600 | 85.8 | 142.9 | 1.217 | 24.5 |

Sources of the error bar on the first-order volume expansion of S35, added in quadrature
| Source | Arithmetic | Change (10⁻⁶/K) |
| --- | --- | --- |
| supercell, mesh and strain | 77.91 − 77.42 | 0.49 |
| the two theories | 99.05 − 77.42 | 21.63 |

Limits and warnings
No bar covers anharmonicity beyond the quasi-harmonic level or the functional's error.
With the force constants interpolated between the supercell's own wave vectors, S35 has imaginary modes down to 0.49i THz, which are left out of any sum that meets them. At q = (−1/8, 1/24, 1/4) in the conventional cell's reciprocal axes, interpolation gives 0.49i THz, and a supercell that holds that wave vector gives 0.70 THz. So that mode is an artefact of the interpolation. False softness tends to overstate the atoms' thermal motion, and makes other values that hang on the lowest modes less sure.
In S35 41% of the rms force at 600 K isn't harmonic, so its values at that temperature and above are rough.
For Li in S35 48% of the rms force isn't harmonic at 300 K, so that element's motion is rough from there.
No separate long-range electric term is added to the phonons, so the splitting of longitudinal from transverse optical modes is missing at Γ and rough near it.
Values above room temperature assume that the phase survives.

Wall time and hardware
The relaxation and the phonons at rest, under strain and at each volume, with their tests, in the learned potential, for S35 (36 atoms in the cell): 18 s on one H100 and 20 CPU cores, both shared with up to five other calculations.
